# A search under pressure: Sr3V5F26

DFT here is VASP in r²SCAN+rVV10.

S3 at 1 GPa, as DFT relaxed it:
P1; a 4.845, b 9.269, c 10.730, α 115.5, β 95.7, γ 90.4
Sr 0.065 0.148 0.721
Sr 0.050 0.652 0.448
Sr 0.052 0.935 0.087
V 0.520 0.292 0.118
V 0.544 0.401 0.589
V 0.010 0.554 0.060
V 0.565 0.830 0.766
V 0.549 0.971 0.400
F 0.446 0.886 0.934
F 0.344 0.185 0.195
F 0.214 0.009 0.331
F 0.787 0.659 0.990
F 0.710 0.394 0.022
F 0.696 0.030 0.798
F 0.893 0.663 0.228
F 0.901 0.797 0.835
F 0.219 0.869 0.689
F 0.853 0.494 0.575
F 0.284 0.705 0.097
F 0.239 0.452 0.164
F 0.230 0.312 0.605
F 0.721 0.425 0.275
F 0.793 0.152 0.079
F 0.682 0.940 0.242
F 0.302 0.182 0.958
F 0.648 0.751 0.590
F 0.658 0.200 0.458
F 0.894 0.936 0.482
F 0.157 0.423 0.910
F 0.454 0.047 0.575
F 0.429 0.771 0.367
F 0.441 0.609 0.720
F 0.717 0.350 0.725
F 0.349 0.446 0.453
Sr has 8 F at 2.40–2.62 Å; V has 6 F at 1.77–2.01 Å.

VASP's OSZICAR for S3 at 1 GPa, and the stress from its OUTCAR, to which the script adds a correction for the finite basis (the Pulay stress):
       N       E                     dE             d eps       ncg     rms          rms(c)
DAV:   1     0.749638137610E+04    0.74964E+04   -0.13359E+05 17784   0.204E+03
DAV:   2     0.119857147654E+04   -0.62978E+04   -0.60538E+04 22594   0.115E+03
DAV:   3    -0.211215328657E+03   -0.14098E+04   -0.12963E+04 30724   0.578E+02
DAV:   4    -0.475983763012E+03   -0.26477E+03   -0.25699E+03 32504   0.328E+02
DAV:   5    -0.505351592206E+03   -0.29368E+02   -0.28700E+02 32744   0.968E+01
DAV:   6    -0.509154245229E+03   -0.38027E+01   -0.36871E+01 32560   0.411E+01    0.508E+01
DAV:   7    -0.342780992112E+03    0.16637E+03   -0.98741E+01 29608   0.773E+01    0.357E+01
DAV:   8    -0.331905089961E+03    0.10876E+02   -0.52686E+01 31616   0.453E+01    0.336E+01
DAV:   9    -0.329999389816E+03    0.19057E+01   -0.46805E+01 31864   0.409E+01    0.323E+01
DAV:  10    -0.328162351440E+03    0.18370E+01   -0.67416E+00 31856   0.218E+01    0.221E+01
DAV:  11    -0.328276141306E+03   -0.11379E+00   -0.12432E+00 31792   0.782E+00    0.204E+01
DAV:  12    -0.328507724210E+03   -0.23158E+00   -0.16007E-01 32096   0.504E+00    0.190E+01
DAV:  13    -0.329179567680E+03   -0.67184E+00   -0.53377E+00 29472   0.224E+01    0.191E+01
DAV:  14    -0.328404228120E+03    0.77534E+00   -0.20100E+00 32208   0.153E+01    0.878E+00
DAV:  15    -0.328608199965E+03   -0.20397E+00   -0.25716E-01 32040   0.463E+00    0.595E+00
DAV:  16    -0.328876182055E+03   -0.26798E+00   -0.14099E-01 31088   0.534E+00    0.448E+00
DAV:  17    -0.329046375479E+03   -0.17019E+00   -0.28995E-01 31264   0.731E+00    0.197E+00
DAV:  18    -0.329046511064E+03   -0.13558E-03   -0.13523E-01 32000   0.326E+00    0.134E+00
DAV:  19    -0.329043672083E+03    0.28390E-02   -0.20722E-02 32608   0.140E+00    0.973E-01
DAV:  20    -0.329036680893E+03    0.69912E-02   -0.22189E-02 32040   0.175E+00    0.591E-01
DAV:  21    -0.329035294826E+03    0.13861E-02   -0.18345E-02 31272   0.133E+00    0.379E-01
DAV:  22    -0.329035473808E+03   -0.17898E-03   -0.61373E-03 32032   0.656E-01    0.277E-01
DAV:  23    -0.329035004168E+03    0.46964E-03   -0.20278E-03 31888   0.436E-01    0.201E-01
DAV:  24    -0.329034924048E+03    0.80119E-04   -0.12515E-03 31992   0.320E-01    0.141E-01
DAV:  25    -0.329034799599E+03    0.12445E-03   -0.63319E-04 28776   0.239E-01    0.940E-02
DAV:  26    -0.329034723393E+03    0.76206E-04   -0.65726E-04 26408   0.238E-01    0.630E-02
DAV:  27    -0.329034676720E+03    0.46673E-04   -0.81084E-04 25184   0.266E-01    0.356E-02
DAV:  28    -0.329034722039E+03   -0.45319E-04   -0.39856E-04 30288   0.126E-01    0.280E-02
DAV:  29    -0.329034724749E+03   -0.27097E-05   -0.16139E-05 12304   0.562E-02
   1 F= -.32903472E+03 E0= -.32903472E+03  d E =-.602563E-40  mag=     5.0002
  in kB       2.04672     2.92020     2.53532     0.28503    -0.15572     0.21277
  external pressure =        2.50 kB  Pullay stress =        0.00 kB

S6 at 1 GPa, as DFT relaxed it:
P1; a 4.864, b 9.194, c 10.733, α 111.8, β 90.6, γ 103.6
Sr 0.206 0.121 0.715
Sr 0.076 0.658 0.426
Sr 0.911 0.909 0.089
V 0.519 0.283 0.114
V 0.505 0.415 0.581
V 0.137 0.540 0.034
V 0.604 0.844 0.764
V 0.566 0.998 0.396
F 0.462 0.869 0.920
F 0.267 0.180 0.193
F 0.387 0.945 0.233
F 0.995 0.646 0.950
F 0.759 0.394 0.015
F 0.714 0.063 0.799
F 0.490 0.673 0.060
F 0.944 0.866 0.850
F 0.287 0.837 0.663
F 0.862 0.511 0.570
F 0.033 0.668 0.192
F 0.281 0.437 0.142
F 0.155 0.309 0.589
F 0.735 0.427 0.264
F 0.744 0.148 0.094
F 0.569 0.786 0.362
F 0.305 0.163 0.955
F 0.766 0.800 0.606
F 0.900 0.041 0.327
F 0.733 0.062 0.562
F 0.194 0.389 0.885
F 0.546 0.221 0.440
F 0.217 0.953 0.470
F 0.478 0.612 0.720
F 0.615 0.341 0.707
F 0.371 0.489 0.459
Sr has 8 or 9 F at 2.40–2.85 Å; V has 6 F at 1.76–1.97 Å.

VASP's OSZICAR for S6 at 1 GPa, and the stress from its OUTCAR, to which the script adds a correction for the finite basis (the Pulay stress):
       N       E                     dE             d eps       ncg     rms          rms(c)
DAV:   1     0.752883307349E+04    0.75288E+04   -0.13349E+05 17736   0.204E+03
DAV:   2     0.121877405710E+04   -0.63101E+04   -0.60638E+04 22552   0.116E+03
DAV:   3    -0.206445495849E+03   -0.14252E+04   -0.13114E+04 30522   0.579E+02
DAV:   4    -0.475410056671E+03   -0.26896E+03   -0.26132E+03 32536   0.335E+02
DAV:   5    -0.504991968137E+03   -0.29582E+02   -0.28944E+02 32752   0.979E+01
DAV:   6    -0.508876271055E+03   -0.38843E+01   -0.37641E+01 32576   0.414E+01    0.511E+01
DAV:   7    -0.343053909846E+03    0.16582E+03   -0.93324E+01 29656   0.772E+01    0.363E+01
DAV:   8    -0.332027090497E+03    0.11027E+02   -0.49374E+01 31496   0.439E+01    0.334E+01
DAV:   9    -0.329905361056E+03    0.21217E+01   -0.41718E+01 31816   0.405E+01    0.341E+01
DAV:  10    -0.328330691527E+03    0.15747E+01   -0.34629E+01 31608   0.260E+01    0.272E+01
DAV:  11    -0.328173454615E+03    0.15724E+00   -0.33068E+00 31448   0.906E+00    0.234E+01
DAV:  12    -0.327999213485E+03    0.17424E+00   -0.71344E-01 30952   0.604E+00    0.201E+01
DAV:  13    -0.328495654134E+03   -0.49644E+00   -0.77835E-01 30584   0.506E+00    0.173E+01
DAV:  14    -0.328801232787E+03   -0.30558E+00   -0.13497E+00 30192   0.132E+01    0.126E+01
DAV:  15    -0.327733491708E+03    0.10677E+01   -0.24832E+00 30704   0.176E+01    0.178E+01
DAV:  16    -0.327927099158E+03   -0.19361E+00   -0.57019E-01 31824   0.656E+00    0.179E+01
DAV:  17    -0.327806416061E+03    0.12068E+00   -0.17658E-01 32280   0.420E+00    0.968E+00
DAV:  18    -0.328237581487E+03   -0.43117E+00   -0.53502E-01 30496   0.864E+00    0.606E+00
DAV:  19    -0.328659239368E+03   -0.42166E+00   -0.38518E-01 31592   0.698E+00    0.418E+00
DAV:  20    -0.328872965834E+03   -0.21373E+00   -0.11664E-01 32272   0.352E+00    0.271E+00
DAV:  21    -0.328969669084E+03   -0.96703E-01   -0.70033E-02 32440   0.264E+00    0.149E+00
DAV:  22    -0.328985053869E+03   -0.15385E-01   -0.36478E-02 32736   0.149E+00    0.118E+00
DAV:  23    -0.328984429760E+03    0.62411E-03   -0.12475E-02 32584   0.106E+00    0.102E+00
DAV:  24    -0.328980224755E+03    0.42050E-02   -0.83768E-03 32704   0.892E-01    0.808E-01
DAV:  25    -0.328977450167E+03    0.27746E-02   -0.55394E-03 32608   0.727E-01    0.641E-01
DAV:  26    -0.328975162140E+03    0.22880E-02   -0.35189E-03 32400   0.635E-01    0.482E-01
DAV:  27    -0.328972961145E+03    0.22010E-02   -0.51474E-03 32032   0.789E-01    0.321E-01
DAV:  28    -0.328972129118E+03    0.83203E-03   -0.27869E-03 32232   0.524E-01    0.236E-01
DAV:  29    -0.328971922654E+03    0.20646E-03   -0.66191E-04 31472   0.219E-01    0.204E-01
DAV:  30    -0.328971672630E+03    0.25002E-03   -0.16220E-04 18736   0.173E-01    0.175E-01
DAV:  31    -0.328971349429E+03    0.32320E-03   -0.78389E-04 27400   0.316E-01    0.131E-01
DAV:  32    -0.328971182018E+03    0.16741E-03   -0.15690E-03 31456   0.460E-01    0.990E-02
DAV:  33    -0.328971345585E+03   -0.16357E-03   -0.93711E-04 31224   0.211E-01    0.775E-02
DAV:  34    -0.328971414400E+03   -0.68815E-04   -0.11822E-04 22040   0.999E-02    0.707E-02
DAV:  35    -0.328971460582E+03   -0.46182E-04   -0.12594E-04 23008   0.967E-02    0.562E-02
DAV:  36    -0.328971459727E+03    0.85432E-06   -0.15493E-05 12664   0.448E-02
   1 F= -.32897146E+03 E0= -.32897146E+03  d E =-.448758E-58  mag=     4.9951
  in kB       4.64603     4.18226     4.55345     0.29858    -0.08546     0.01901
  external pressure =        4.46 kB  Pullay stress =        0.00 kB

S12 at 1 GPa, as DFT relaxed it:
P1; a 5.196, b 8.948, c 10.041, α 76.0, β 88.9, γ 76.6
Sr 0.430 0.774 0.163
Sr 0.537 0.355 0.562
Sr 0.606 0.454 0.932
V 0.057 0.432 0.250
V 0.835 0.069 0.267
V 0.954 0.799 0.845
V 0.179 0.165 0.833
V 0.316 0.742 0.538
F 0.717 0.503 0.158
F 0.511 0.638 0.413
F 0.966 0.595 0.842
F 0.648 0.876 0.765
F 0.609 0.940 0.271
F 0.076 0.211 0.251
F 0.391 0.313 0.807
F 0.103 0.885 0.387
F 0.413 0.025 0.958
F 0.896 0.316 0.725
F 0.529 0.865 0.529
F 0.054 0.636 0.252
F 0.110 0.837 0.668
F 0.970 0.014 0.849
F 0.623 0.217 0.139
F 0.299 0.136 0.670
F 0.203 0.456 0.086
F 0.520 0.589 0.682
F 0.296 0.732 0.928
F 0.022 0.250 0.968
F 0.382 0.369 0.337
F 0.747 0.115 0.425
F 0.818 0.771 0.014
F 0.115 0.600 0.550
F 0.916 0.388 0.415
F 0.024 0.983 0.141
Sr has 8 or 9 F at 2.38–2.89 Å; V has 6 F at 1.71–2.04 Å.

VASP's OSZICAR for S12 at 1 GPa, and the stress from its OUTCAR, to which the script adds a correction for the finite basis (the Pulay stress):
       N       E                     dE             d eps       ncg     rms          rms(c)
DAV:   1    -0.328897080201E+03   -0.32890E+03   -0.87939E-05 16904   0.708E-02    0.685E-03
DAV:   2    -0.328897081162E+03   -0.96120E-06   -0.96115E-06 13896   0.392E-02    0.646E-03
DAV:   3    -0.328897081739E+03   -0.57727E-06   -0.56131E-06 12688   0.267E-02    0.607E-03
DAV:   4    -0.328897082121E+03   -0.38145E-06   -0.36697E-06 12024   0.256E-02    0.588E-03
DAV:   5    -0.328897082813E+03   -0.69193E-06   -0.30100E-06 11480   0.199E-02
   1 F= -.32889708E+03 E0= -.32889708E+03  d E =-.543899E-12  mag=     5.0000
  in kB       2.09281     2.46100     2.14434    -0.12549     0.08763    -0.08952
  external pressure =        2.23 kB  Pullay stress =        0.00 kB

VF4 at 1 GPa, as DFT relaxed it:
P21/c; a 5.125, b 4.859, c 5.301, α 90.0, β 118.3, γ 90.0
V 2a 0.000 0.500 0.500
F 4e 0.353 0.132 0.132
F 4e 0.889 0.181 0.641
V has 6 F at 1.73–1.92 Å.

VASP's OSZICAR for VF4 at 1 GPa, and the stress from its OUTCAR, to which the script adds a correction for the finite basis (the Pulay stress):
       N       E                     dE             d eps       ncg     rms          rms(c)
DAV:   1     0.211801050999E+04    0.21180E+04   -0.41086E+04  9632   0.204E+03
DAV:   2     0.265988799788E+03   -0.18520E+04   -0.17551E+04 12336   0.116E+03
DAV:   3    -0.108786587279E+03   -0.37478E+03   -0.35188E+03 16752   0.519E+02
DAV:   4    -0.139735556081E+03   -0.30949E+02   -0.30405E+02 17296   0.186E+02
DAV:   5    -0.140744112437E+03   -0.10086E+01   -0.98182E+00 16896   0.315E+01
DAV:   6    -0.140813581988E+03   -0.69470E-01   -0.68152E-01 17224   0.773E+00    0.288E+01
DAV:   7    -0.901456154167E+02    0.50668E+02   -0.21158E+01 14752   0.792E+01    0.184E+01
DAV:   8    -0.880725715773E+02    0.20730E+01   -0.35094E+01 16848   0.106E+02    0.208E+01
DAV:   9    -0.855546202384E+02    0.25180E+01   -0.45479E+00 16232   0.707E+01    0.131E+01
DAV:  10    -0.855143975273E+02    0.40223E-01   -0.33522E-01 15696   0.103E+01    0.123E+01
DAV:  11    -0.856214407894E+02   -0.10704E+00   -0.39483E-01 15440   0.880E+00    0.577E+00
DAV:  12    -0.855156293200E+02    0.10581E+00   -0.21712E-01 15184   0.977E+00    0.199E+00
DAV:  13    -0.854726420289E+02    0.42987E-01   -0.25171E-01 16760   0.159E+01    0.151E+00
DAV:  14    -0.854402395068E+02    0.32403E-01   -0.49906E-02 16224   0.549E+00    0.385E-01
DAV:  15    -0.854392963461E+02    0.94316E-03   -0.94423E-03 16696   0.147E+00    0.171E-01
DAV:  16    -0.854401533720E+02   -0.85703E-03   -0.12323E-03 16280   0.699E-01    0.161E-01
DAV:  17    -0.854397522686E+02    0.40110E-03   -0.34071E-04 16784   0.429E-01    0.478E-02
DAV:  18    -0.854397154216E+02    0.36847E-04   -0.77175E-05 16128   0.171E-01    0.171E-02
DAV:  19    -0.854397101427E+02    0.52789E-05   -0.78845E-06  7512   0.599E-02    0.921E-03
DAV:  20    -0.854397094400E+02    0.70270E-06   -0.53345E-06  7256   0.508E-02
   1 F= -.85439709E+02 E0= -.85439709E+02  d E =-.301527E-25  mag=     2.0000
  in kB      -0.36637     0.35368     0.28002     0.00000     0.00000    -0.26412
  external pressure =        0.09 kB  Pullay stress =        0.00 kB

SrVF6 at 1 GPa, as DFT relaxed it:
P-1; a 6.834, b 6.953, c 7.019, α 60.4, β 88.1, γ 89.3
Sr 2i 0.673 0.313 0.855
Sr 1b 0.000 0.000 0.500
V 2i 0.169 0.344 0.822
V 1f 0.500 0.000 0.500
F 2i 0.687 0.490 0.422
F 2i 0.368 0.254 0.413
F 2i 0.006 0.254 0.672
F 2i 0.989 0.571 0.758
F 2i 0.668 0.576 0.022
F 2i 0.314 0.855 0.726
F 2i 0.343 0.112 0.894
F 2i 0.018 0.173 0.063
F 2i 0.333 0.941 0.331
Sr has 12 F at 2.58–3.05 Å; V has 6 F at 1.79–1.86 Å.

VASP's OSZICAR for SrVF6 at 1 GPa, and the stress from its OUTCAR, to which the script adds a correction for the finite basis (the Pulay stress):
       N       E                     dE             d eps       ncg     rms          rms(c)
DAV:   1     0.488826413294E+04    0.48883E+04   -0.96787E+04 19688   0.201E+03
DAV:   2     0.609780737036E+03   -0.42785E+04   -0.41032E+04 25400   0.115E+03
DAV:   3    -0.243379776926E+03   -0.85316E+03   -0.79352E+03 34538   0.514E+02
DAV:   4    -0.356595843532E+03   -0.11322E+03   -0.11094E+03 36576   0.248E+02
DAV:   5    -0.365804396061E+03   -0.92086E+01   -0.89380E+01 36496   0.740E+01
DAV:   6    -0.366954698875E+03   -0.11503E+01   -0.10973E+01 36576   0.252E+01    0.396E+01
DAV:   7    -0.252768183582E+03    0.11419E+03   -0.57176E+01 32344   0.680E+01    0.244E+01
DAV:   8    -0.244436827287E+03    0.83314E+01   -0.57223E+01 33960   0.729E+01    0.195E+01
DAV:   9    -0.244049594531E+03    0.38723E+00   -0.66498E+00 33920   0.404E+01    0.169E+01
DAV:  10    -0.244045116423E+03    0.44781E-02   -0.59617E-01 35784   0.960E+00    0.152E+01
DAV:  11    -0.243949272582E+03    0.95844E-01   -0.16486E+00 31568   0.187E+01    0.327E+00
DAV:  12    -0.243998835458E+03   -0.49563E-01   -0.21470E-01 36576   0.377E+00    0.396E+00
DAV:  13    -0.243995770251E+03    0.30652E-02   -0.10847E-02 36016   0.932E-01    0.438E+00
DAV:  14    -0.243982804266E+03    0.12966E-01   -0.14210E-01 34744   0.458E+00    0.407E+00
DAV:  15    -0.243986823576E+03   -0.40193E-02   -0.68888E-02 34928   0.198E+00    0.239E+00
DAV:  16    -0.243989795400E+03   -0.29718E-02   -0.32344E-02 35552   0.153E+00    0.847E-01
DAV:  17    -0.243990068602E+03   -0.27320E-03   -0.38007E-03 35728   0.620E-01    0.661E-01
DAV:  18    -0.243990370185E+03   -0.30158E-03   -0.58097E-03 35120   0.122E+00    0.388E-01
DAV:  19    -0.243990548540E+03   -0.17836E-03   -0.10417E-03 34736   0.399E-01    0.185E-01
DAV:  20    -0.243990754927E+03   -0.20639E-03   -0.16792E-03 35208   0.407E-01    0.149E-01
DAV:  21    -0.243990676814E+03    0.78113E-04   -0.54698E-04 32568   0.208E-01    0.142E-01
DAV:  22    -0.243990713078E+03   -0.36264E-04   -0.26735E-04 21112   0.114E-01    0.814E-02
DAV:  23    -0.243990721913E+03   -0.88348E-05   -0.10154E-04 23192   0.101E-01    0.484E-02
DAV:  24    -0.243990731964E+03   -0.10051E-04   -0.82427E-05 22216   0.856E-02    0.268E-02
DAV:  25    -0.243990738651E+03   -0.66866E-05   -0.11531E-04 22272   0.725E-02    0.320E-02
DAV:  26    -0.243990738242E+03    0.40897E-06   -0.30472E-05 17296   0.564E-02
   1 F= -.24399074E+03 E0= -.24399074E+03  d E =-.233610E-18  mag=     3.0001
  in kB       1.94665     1.33513     1.47745    -0.17010     0.12676     0.03425
  external pressure =        1.59 kB  Pullay stress =        0.00 kB
